# Phonons of KCrO2 in DFT: K3CrB2O6

Calculated with VASP (r²SCAN+rVV10) and phonopy.

## The displacements

| Run | Atom | Displacement (Å) | Energy above the undisplaced cell (meV) | Restoring force over displacement (eV/Å²) | Electronic steps |
| --- | --- | --- | --- | --- | --- |
| 1 | O 1 | −0.0115 −0.0067 −0.0149 | 2.76 | 12.184 | 22 |
| 2 | K 49 | −0.0115 −0.0067 −0.0149 | 1.44 | 5.354 | 22 |
| 3 | Cr 73 | −0.0115 −0.0067 −0.0149 | 4.38 | 19.941 | 23 |
| 4 | O 1 | 0.0115 0.0067 0.0149 | 3.03 | 12.780 | 22 |
| 5 | K 49 | 0.0115 0.0067 0.0149 | 1.48 | 5.388 | 22 |
| 6 | Cr 73 | 0.0115 0.0067 0.0149 | 4.38 | 19.926 | 23 |

## The run that the report quotes

```
DAV:  17    -0.108101216234E+04   -0.69559E-03   -0.82078E-03 25728   0.303E-01    0.129E-01
DAV:  18    -0.108101241294E+04   -0.25060E-03   -0.15911E-03 23464   0.216E-01    0.895E-02
DAV:  19    -0.108101252293E+04   -0.10999E-03   -0.50038E-04 21856   0.118E-01    0.853E-02
DAV:  20    -0.108101246603E+04    0.56903E-04   -0.20702E-04 18208   0.997E-02    0.289E-02
DAV:  21    -0.108101246242E+04    0.36099E-05   -0.51367E-05 14368   0.250E-02    0.177E-02
DAV:  22    -0.108101245885E+04    0.35648E-05   -0.12322E-05 11912   0.179E-02    0.941E-03
DAV:  23    -0.108101246155E+04   -0.26954E-05   -0.40998E-06 11088   0.151E-02
   1 F= -.10810125E+04 E0= -.10810125E+04  d E =-.479478E-12  mag=    71.9998
```

```
  FREE ENERGIE OF THE ION-ELECTRON SYSTEM (eV)
  ---------------------------------------------------
  free  energy   TOTEN  =     -1081.01246155 eV

  energy  without entropy=    -1081.01246155  energy(sigma->0) =    -1081.01246155
 POSITION                                       TOTAL-FORCE (eV/Angst)
 -----------------------------------------------------------------------------------
     -9.13615     -3.51651     -6.91631        -0.001224     -0.000208     -0.002871
     -6.09077     -3.51651     -6.91631         0.001745      0.001007     -0.004073
    -12.18154      1.75825     -6.91631         0.000568      0.000862     -0.006655
     -9.13615      1.75825     -6.91631        -0.000521     -0.000436     -0.005473
     -6.09077      1.75825     -6.91631         0.000218     -0.000477     -0.005505
     -3.04538      1.75825     -6.91631        -0.000638     -0.000233     -0.005473
    -10.65884     -0.87913     -6.91631        -0.000305      0.000427     -0.005505
     -7.61346     -0.87913     -6.91631         0.000360      0.000810     -0.005206
     -4.56808     -0.87913     -6.91631         0.001031      0.000061     -0.006655
     -1.52269     -0.87913     -6.91631        -0.000916     -0.000529     -0.005329
     -7.61346      4.39563     -6.91631        -0.000792     -0.000956     -0.002871
    -13.70423     -0.87913     -6.91631         0.000881     -0.000093     -0.005206
     -7.61346     -4.39563     -4.89497        -0.001357     -0.000784      0.007829
    -13.70423      0.87913     -4.89497         0.000826      0.000294      0.006580
    -10.65884      0.87913     -4.89497         0.000509      0.000579      0.008110
     -7.61346      0.87913     -4.89497        -0.000717      0.000153      0.007866
     -4.56808      0.87913     -4.89497         0.000756      0.000151      0.008110
     -1.52269      0.87913     -4.89497        -0.000542     -0.001404      0.010350
     -9.13615     -1.75825     -4.89497        -0.000546     -0.000204      0.007846
     -6.09077     -1.75825     -4.89497         0.000667      0.000569      0.006580
     -3.04538     -1.75825     -4.89497         0.001433      0.000827      0.009218
     -9.13615      3.51651     -4.89497        -0.001487      0.000233      0.010350
     -6.09077      3.51651     -4.89497        -0.000450     -0.000371      0.007846
    -12.18154     -1.75825     -4.89497        -0.000226     -0.000698      0.007866
     -7.61346     -4.39563     -1.01067        -0.022223     -0.012830     -0.042051
    -13.70423      0.87913     -1.01067         0.007783      0.003673     -0.008469
    -10.65884      0.87913     -1.01067         0.002109      0.007318     -0.007651
     -7.61346      0.87913     -1.01067        -0.001834     -0.000848     -0.010173
     -4.56808      0.87913     -1.01067         0.007392     -0.001832     -0.007651
     -1.52269      0.87913     -1.01067        -0.046073     -0.009912     -0.057809
     -9.13615     -1.75825     -1.01067        -0.005170      0.003082     -0.011544
     -6.09077     -1.75825     -1.01067         0.007073      0.004904     -0.008469
     -3.04538     -1.75825     -1.01067         0.009209      0.005317     -0.009049
     -9.13615      3.51651     -1.01067        -0.031621     -0.034945     -0.057809
     -6.09077      3.51651     -1.01067         0.000084     -0.006018     -0.011544
    -12.18154     -1.75825     -1.01067        -0.001651     -0.001164     -0.010173
     -9.13615     -3.51651    -10.80061        -0.031466     -0.029316     -0.041172
     -6.09077     -3.51651    -10.80061         0.009312      0.005377      0.004418
    -12.18154      1.75825    -10.80061         0.006625      0.005081      0.004889
     -9.13615      1.75825    -10.80061        -0.005270      0.002602      0.001886
     -6.09077      1.75825    -10.80061        -0.001386     -0.001096      0.003253
     -3.04538      1.75825    -10.80061        -0.000382     -0.005865      0.001886
    -10.65884     -0.87913    -10.80061        -0.001642     -0.000653      0.003253
     -7.61346     -0.87913    -10.80061         0.001693      0.007478      0.005676
     -4.56808     -0.87913    -10.80061         0.007713      0.003197      0.004889
     -1.52269     -0.87913    -10.80061        -0.022032     -0.012720     -0.028767
     -7.61346      4.39563    -10.80061        -0.041121     -0.012593     -0.041172
    -13.70423     -0.87913    -10.80061         0.007322     -0.002273      0.005676
     -9.13615     -3.51651     -2.95282         0.004146      0.003032     -0.006297
     -6.09077     -3.51651     -2.95282         0.002996      0.001730      0.001633
    -12.18154      1.75825     -2.95282        -0.004356      0.000068     -0.000927
     -9.13615      1.75825     -2.95282         0.000716     -0.005849     -0.003638
     -6.09077      1.75825     -2.95282         0.002922      0.001194     -0.000177
     -3.04538      1.75825     -2.95282        -0.004707      0.003544     -0.003638
    -10.65884     -0.87913     -2.95282         0.002495      0.001934     -0.000177
     -7.61346     -0.87913     -2.95282        -0.002149      0.000420      0.000806
     -4.56808     -0.87913     -2.95282        -0.002119     -0.003807     -0.000927
     -1.52269     -0.87913     -2.95282        -0.004069     -0.002349     -0.018695
     -7.61346      4.39563     -2.95282         0.004699      0.002075     -0.006297
    -13.70423     -0.87913     -2.95282        -0.000711     -0.002072      0.000806
     -7.61346     -4.39563     -8.85846        -0.009019     -0.005207     -0.018159
    -13.70423      0.87913     -8.85846        -0.002073      0.002079     -0.000872
    -10.65884      0.87913     -8.85846         0.002999     -0.002520      0.000818
     -7.61346      0.87913     -8.85846        -0.002657     -0.001054     -0.000222
     -4.56808      0.87913     -8.85846        -0.000683      0.003858      0.000818
     -1.52269      0.87913     -8.85846         0.009757     -0.000867     -0.006241
     -9.13615     -1.75825     -8.85846         0.000714      0.000176     -0.003652
     -6.09077     -1.75825     -8.85846         0.000764     -0.002835     -0.000872
     -3.04538     -1.75825     -8.85846        -0.002169     -0.001252      0.001862
     -9.13615      3.51651     -8.85846         0.004128      0.008883     -0.006241
     -6.09077      3.51651     -8.85846         0.000509      0.000530     -0.003652
    -12.18154     -1.75825     -8.85846        -0.002242     -0.001773     -0.000222
     -0.01154     -0.00666     -0.01492         0.264186      0.152528      0.262265
    -15.22692      0.00000      0.00000        -0.046989     -0.001671      0.012011
    -12.18154      0.00000      0.00000        -0.005115     -0.003088      0.001083
     -9.13615      0.00000      0.00000         0.003003     -0.006269      0.001873
     -6.09077     -0.00000      0.00000        -0.005232     -0.002885      0.001083
     -3.04538     -0.00000      0.00000        -0.047671     -0.001160      0.011988
    -10.65884     -2.63738      0.00000         0.025354      0.014225      0.026250
     -7.61346     -2.63738      0.00000        -0.024942     -0.039858      0.012011
     -4.56808     -2.63738      0.00000        -0.011909     -0.006876      0.001327
    -10.65884      2.63738      0.00000        -0.024840     -0.040704      0.011988
     -7.61346      2.63738      0.00000         0.024996      0.014844      0.026250
     -4.56808      2.63738      0.00000        -0.003928      0.005736      0.001873
      0.00000      0.00000     -5.90564         0.002046      0.001181     -0.003021
    -15.22692      0.00000     -5.90564        -0.000402      0.000302     -0.001478
    -12.18154      0.00000     -5.90564        -0.000978     -0.000446     -0.000558
     -9.13615      0.00000     -5.90564         0.000359     -0.000461     -0.000976
     -6.09077     -0.00000     -5.90564        -0.000875     -0.000623     -0.000558
     -3.04538     -0.00000     -5.90564        -0.000492      0.000364     -0.001457
    -10.65884     -2.63738     -5.90564         0.001134      0.000442     -0.001789
     -7.61346     -2.63738     -5.90564         0.000061     -0.000499     -0.001478
     -4.56808     -2.63738     -5.90564        -0.002174     -0.001255     -0.000353
    -10.65884      2.63738     -5.90564         0.000070     -0.000608     -0.001457
     -7.61346      2.63738     -5.90564         0.000950      0.000761     -0.001789
     -4.56808      2.63738     -5.90564        -0.000220      0.000541     -0.000976
 -----------------------------------------------------------------------------------
    total drift:                                0.003748      0.002169     -0.004815
```

## Frequencies at the wave vectors that the supercell holds, in THz

(−0.167, 0.333, 0.000): 4.03 4.27 4.56 5.06 5.35 6.28 6.37 6.53 7.01 7.28 8.78 8.99 12.42 12.42 12.93 12.99 13.78 13.79 14.38 14.89 15.34 15.84 17.73 18.12

(0.000, 0.500, 0.000): 4.59 4.60 4.95 5.21 6.74 7.25 7.69 7.89 7.89 8.32 11.31 11.33 12.42 12.53 12.63 12.64 13.18 13.19 14.20 14.62 14.79 14.79 16.85 17.09

(0.333, 0.333, 0.000): 4.98 4.98 6.16 6.16 6.35 6.52 7.95 7.95 10.95 10.95 10.97 10.97 11.77 11.78 12.93 12.93 13.11 13.11 14.32 14.32 14.53 14.53 16.55 16.59

Further known sources of error: the phonons' missing dipole–dipole term.
